# Tests for magnetic moments: La4Pr3Mo4O24

The nominal charges in La4Pr3Mo4O24 are La +3, Pr +4, Mo +6 and O -2.

Our DFT code, spin-polarised r²SCAN+U with U in eV of Pr 3.26, polymorph F1 (state F1-13), seeded moments: free atoms (some lines and columns)
Crystal: 35 atoms, lattice volume = 481.075 Å³
Starting moments: Σ|m| = 3 μB on 3 of 35 sites
SCF iter   1: F=-77024.290897 eV  dr2=2.49e3  M=7.543 μB ∫|m|=7.875 μB
SCF iter   2: F=-78152.079287 eV  dr2=1.38e3  M=2.395 μB ∫|m|=2.567 μB
SCF iter  19: F=-77418.601310 eV  dr2=1.93e3  M=-1.687 μB ∫|m|=14.773 μB
SCF iter  37: F=-79458.790624 eV  dr2=8.23e-7  M=5.000 μB ∫|m|=5.948 μB
SCF converged after 37 iterations
Magnetization: 5.0000 μB (144.0000 up, 139.0000 down)
Absolute magnetization: 5.9230 μB (∫|ρ↑−ρ↓|, with the PAW one-centre terms)
E sigma→0 (E₀):  -79458.790624 eV

Our DFT code, spin-polarised r²SCAN+U with U in eV of Pr 3.26, polymorph F1 (state F1-13), seeded moments: nominal charges (some lines and columns)
Crystal: 35 atoms, lattice volume = 481.075 Å³
Starting moments: Σ|m| = 2.85 μB on 3 of 35 sites
SCF iter   1: dr2=2.21e3  M=6.689 μB ∫|m|=7.246 μB
SCF iter   2: dr2=4.22e2  M=5.000 μB ∫|m|=5.170 μB
SCF iter  25: F=-79242.262997 eV  dr2=2.30e2  M=0.987 μB ∫|m|=1.940 μB
SCF iter  49: F=-79457.690438 eV  dr2=3.61e-8  M=1.000 μB ∫|m|=3.465 μB
SCF converged after 49 iterations
Magnetization: 1.0000 μB (142.0000 up, 141.0000 down)
Absolute magnetization: 4.3406 μB (∫|ρ↑−ρ↓|, with the PAW one-centre terms)
E sigma→0 (E₀):  -79457.690438 eV

Our DFT code, spin-polarised r²SCAN+U with U in eV of Pr 3.26, polymorph F1 (state F1-13), seeded moments: last state (some lines and columns)
Crystal: 35 atoms, lattice volume = 481.075 Å³
Starting moments: Σ|m| = 5.3 μB on 3 of 35 sites
SCF iter   1: dr2=2.24e3  M=9.784 μB ∫|m|=10.360 μB
SCF iter   2: dr2=1.86e2  M=4.722 μB ∫|m|=5.158 μB
SCF iter  19: F=-79456.925853 eV  dr2=2.92e0  M=5.000 μB ∫|m|=6.033 μB
SCF iter  37: F=-79458.828195 eV  dr2=2.66e-5  M=5.000 μB ∫|m|=5.950 μB
SCF converged after 37 iterations
Magnetization: 5.0000 μB (144.0000 up, 139.0000 down)
Absolute magnetization: 5.9236 μB (∫|ρ↑−ρ↓|, with the PAW one-centre terms)
E sigma→0 (E₀):  -79458.828195 eV

Our DFT code, spin-polarised r²SCAN+U with U in eV of Pr 1.97 (matched to HSE06), polymorph S79, seeded moments: free atoms (some lines and columns)
Crystal: 35 atoms, lattice volume = 486.007 Å³
Starting moments: Σ|m| = 3 μB on 3 of 35 sites
SCF iter   1: F=-74552.653623 eV  dr2=4.96e3  M=5.990 μB ∫|m|=6.280 μB
SCF iter   2: F=-79060.307758 eV  dr2=5.83e2  M=0.274 μB ∫|m|=0.533 μB
SCF iter  13: F=-77624.473307 eV  dr2=1.80e3  M=-0.110 μB ∫|m|=0.882 μB
SCF iter  25: F=-79459.841095 eV  dr2=3.64e-6  M=5.000 μB ∫|m|=6.007 μB
SCF converged after 25 iterations
Magnetization: 5.0000 μB (144.0000 up, 139.0000 down)
Absolute magnetization: 5.9822 μB (∫|ρ↑−ρ↓|, with the PAW one-centre terms)
E sigma→0 (E₀):  -79459.841095 eV

Our DFT code, spin-polarised r²SCAN+U with U in eV of Pr 1.97 (matched to HSE06), polymorph S79, seeded moments: nominal charges (some lines and columns)
Crystal: 35 atoms, lattice volume = 486.007 Å³
Starting moments: Σ|m| = 2.85 μB on 3 of 35 sites
SCF iter   1: dr2=4.71e3  M=4.699 μB ∫|m|=4.898 μB
SCF iter   2: dr2=5.63e2  M=0.271 μB ∫|m|=0.520 μB
SCF iter  16: F=-79452.843712 eV  dr2=6.33e0  M=5.000 μB ∫|m|=5.920 μB
SCF iter  31: F=-79459.841372 eV  dr2=1.73e-7  M=5.000 μB ∫|m|=6.008 μB
SCF converged after 31 iterations
Magnetization: 5.0000 μB (144.0000 up, 139.0000 down)
Absolute magnetization: 5.9824 μB (∫|ρ↑−ρ↓|, with the PAW one-centre terms)
E sigma→0 (E₀):  -79459.841372 eV

Our DFT code, spin-polarised r²SCAN+U with U in eV of Pr 1.97 (matched to HSE06), polymorph S79, seeded moments: last state (some lines and columns)
Crystal: 35 atoms, lattice volume = 486.007 Å³
Starting moments: Σ|m| = 5.75 μB on 5 of 35 sites
SCF iter   1: dr2=4.83e3  M=6.468 μB ∫|m|=7.001 μB
SCF iter   2: dr2=5.76e2  M=0.275 μB ∫|m|=0.668 μB
SCF iter  35: F=-79455.781720 eV  dr2=4.81e0  M=4.999 μB ∫|m|=5.985 μB
SCF iter  68: F=-79459.841233 eV  dr2=4.00e-6  M=5.000 μB ∫|m|=6.007 μB
SCF converged after 68 iterations
Magnetization: 5.0000 μB (144.0000 up, 139.0000 down)
Absolute magnetization: 5.9817 μB (∫|ρ↑−ρ↓|, with the PAW one-centre terms)
E sigma→0 (E₀):  -79459.841233 eV

Our DFT code, spin-polarised r²SCAN+U with U in eV of Pr 1.43 (matched to HSE06), polymorph F3 (state F3-1), seeded moments: free atoms (some lines and columns)
Crystal: 35 atoms, lattice volume = 481.523 Å³
Starting moments: Σ|m| = 3 μB on 3 of 35 sites
SCF iter   1: F=-72478.324530 eV  dr2=7.05e3  M=0.551 μB ∫|m|=0.817 μB
SCF iter   2: F=-78865.824120 eV  dr2=8.36e2  M=0.015 μB ∫|m|=0.263 μB
SCF iter  18: F=-79433.635372 eV  dr2=2.84e1  M=5.000 μB ∫|m|=6.565 μB
SCF iter  34: F=-79460.253729 eV  dr2=5.12e-6  M=5.000 μB ∫|m|=5.786 μB
SCF converged after 34 iterations
Magnetization: 5.0000 μB (144.0000 up, 139.0000 down)
Absolute magnetization: 5.7611 μB (∫|ρ↑−ρ↓|, with the PAW one-centre terms)
E sigma→0 (E₀):  -79460.253279 eV

Our DFT code, spin-polarised r²SCAN+U with U in eV of Pr 1.43 (matched to HSE06), polymorph F3 (state F3-1), seeded moments: nominal charges (some lines and columns)
Crystal: 35 atoms, lattice volume = 481.523 Å³
Starting moments: Σ|m| = 2.85 μB on 3 of 35 sites
SCF iter   1: dr2=7.02e3  M=0.458 μB ∫|m|=0.718 μB
SCF iter   2: dr2=8.35e2  M=0.014 μB ∫|m|=0.256 μB
SCF iter  19: F=-79458.201250 eV  dr2=2.18e0  M=5.000 μB ∫|m|=5.630 μB
SCF iter  36: F=-79460.248276 eV  dr2=8.63e-7  M=5.000 μB ∫|m|=5.775 μB
SCF converged after 36 iterations
Magnetization: 5.0000 μB (144.0000 up, 139.0000 down)
Absolute magnetization: 5.7511 μB (∫|ρ↑−ρ↓|, with the PAW one-centre terms)
E sigma→0 (E₀):  -79460.247782 eV

Our DFT code, spin-polarised r²SCAN+U with U in eV of Pr 1.43 (matched to HSE06), polymorph F3 (state F3-1), seeded moments: last state (some lines and columns)
Crystal: 35 atoms, lattice volume = 481.523 Å³
Starting moments: Σ|m| = 5.75 μB on 5 of 35 sites
SCF iter   1: dr2=7.00e3  M=0.949 μB ∫|m|=1.505 μB
SCF iter   2: dr2=8.37e2  M=0.036 μB ∫|m|=0.513 μB
SCF iter  27: F=-79460.242957 eV  dr2=3.39e-4  M=5.000 μB ∫|m|=5.797 μB
SCF iter  52: F=-79460.251909 eV  dr2=5.15e-6  M=5.000 μB ∫|m|=5.789 μB
SCF converged after 52 iterations
Magnetization: 5.0000 μB (144.0000 up, 139.0000 down)
Absolute magnetization: 5.7643 μB (∫|ρ↑−ρ↓|, with the PAW one-centre terms)
E sigma→0 (E₀):  -79460.251408 eV

Our DFT code, spin-polarised r²SCAN+U with U in eV of Pr 4.78, polymorph S111, seeded moments: free atoms (some lines and columns)
Crystal: 35 atoms, lattice volume = 482.192 Å³
Starting moments: Σ|m| = 3 μB on 3 of 35 sites
SCF iter   1: F=-77336.558470 eV  dr2=2.20e3  M=14.820 μB ∫|m|=15.508 μB
SCF iter   2: F=-79032.640477 eV  dr2=5.18e2  M=0.142 μB ∫|m|=1.114 μB
SCF iter  15: F=-79457.540303 eV  dr2=1.26e-2  M=5.000 μB ∫|m|=6.741 μB
SCF iter  29: F=-79457.931616 eV  dr2=1.19e-6  M=5.000 μB ∫|m|=6.813 μB
SCF converged after 29 iterations
Magnetization: 5.0000 μB (144.0000 up, 139.0000 down)
Absolute magnetization: 6.7850 μB (∫|ρ↑−ρ↓|, with the PAW one-centre terms)
E sigma→0 (E₀):  -79457.930399 eV

Our DFT code, spin-polarised r²SCAN+U with U in eV of Pr 4.78, polymorph S111, seeded moments: nominal charges (some lines and columns)
Crystal: 35 atoms, lattice volume = 482.192 Å³
Starting moments: Σ|m| = 2.85 μB on 3 of 35 sites
SCF iter   1: dr2=1.86e3  M=10.195 μB ∫|m|=10.388 μB
SCF iter   2: dr2=4.06e2  M=5.000 μB ∫|m|=5.462 μB
SCF iter  16: F=-79457.676863 eV  dr2=6.73e-2  M=5.000 μB ∫|m|=6.957 μB
SCF iter  31: F=-79457.931383 eV  dr2=1.28e-6  M=5.000 μB ∫|m|=6.814 μB
SCF converged after 31 iterations
Magnetization: 5.0000 μB (144.0000 up, 139.0000 down)
Absolute magnetization: 6.7862 μB (∫|ρ↑−ρ↓|, with the PAW one-centre terms)
E sigma→0 (E₀):  -79457.930292 eV

Our DFT code, spin-polarised r²SCAN+U with U in eV of Pr 4.78, polymorph S111, seeded moments: last state (some lines and columns)
Crystal: 35 atoms, lattice volume = 482.192 Å³
Starting moments: Σ|m| = 6.1 μB on 6 of 35 sites
SCF iter   1: dr2=1.27e3  M=15.254 μB ∫|m|=15.803 μB
SCF iter   2: dr2=3.22e2  M=5.000 μB ∫|m|=5.538 μB
SCF iter  10: F=-79457.808720 eV  dr2=2.25e-1  M=5.000 μB ∫|m|=6.795 μB
SCF iter  18: F=-79457.922143 eV  dr2=1.01e-5  M=5.000 μB ∫|m|=6.772 μB
SCF converged after 18 iterations
Magnetization: 5.0000 μB (144.0000 up, 139.0000 down)
Absolute magnetization: 6.7434 μB (∫|ρ↑−ρ↓|, with the PAW one-centre terms)
E sigma→0 (E₀):  -79457.920774 eV

Our DFT code, spin-polarised r²SCAN+U with U in eV of Pr 1.78 (matched to HSE06), polymorph S126 (state S196), seeded moments: free atoms (some lines and columns)
Crystal: 35 atoms, lattice volume = 490.927 Å³
Starting moments: Σ|m| = 3 μB on 3 of 35 sites
SCF iter   1: F=-72025.881866 eV  dr2=7.54e3  M=0.395 μB ∫|m|=0.725 μB
SCF iter   2: F=-78861.410930 eV  dr2=8.48e2  M=0.030 μB ∫|m|=0.278 μB
SCF iter  22: F=-77614.545833 eV  dr2=1.82e3  M=-0.647 μB ∫|m|=1.529 μB
SCF iter  42: F=-79459.022643 eV  dr2=1.13e-6  M=1.000 μB ∫|m|=3.557 μB
SCF converged after 42 iterations
Magnetization: 1.0000 μB (142.0000 up, 141.0000 down)
Absolute magnetization: 4.2703 μB (∫|ρ↑−ρ↓|, with the PAW one-centre terms)
E sigma→0 (E₀):  -79459.021342 eV

Our DFT code, spin-polarised r²SCAN+U with U in eV of Pr 1.78 (matched to HSE06), polymorph S126 (state S196), seeded moments: nominal charges (some lines and columns)
Crystal: 35 atoms, lattice volume = 490.927 Å³
Starting moments: Σ|m| = 2.85 μB on 3 of 35 sites
SCF iter   1: dr2=7.52e3  M=0.391 μB ∫|m|=0.686 μB
SCF iter   2: dr2=8.47e2  M=0.029 μB ∫|m|=0.262 μB
SCF iter  20: F=-79458.941038 eV  dr2=3.95e-1  M=3.000 μB ∫|m|=4.380 μB
SCF iter  39: F=-79459.445563 eV  dr2=3.80e-6  M=3.000 μB ∫|m|=4.618 μB
SCF converged after 39 iterations
Magnetization: 3.0000 μB (143.0000 up, 140.0000 down)
Absolute magnetization: 4.9734 μB (∫|ρ↑−ρ↓|, with the PAW one-centre terms)
E sigma→0 (E₀):  -79459.444619 eV

Our DFT code, spin-polarised r²SCAN+U with U in eV of Pr 1.78 (matched to HSE06), polymorph S126 (state S196), seeded moments: last state (some lines and columns)
Crystal: 35 atoms, lattice volume = 490.927 Å³
Starting moments: Σ|m| = 5.69 μB on 4 of 35 sites
SCF iter   1: dr2=7.49e3  M=0.657 μB ∫|m|=1.325 μB
SCF iter   2: dr2=8.48e2  M=0.058 μB ∫|m|=0.524 μB
SCF iter  16: F=-79459.187339 eV  dr2=1.24e0  M=5.000 μB ∫|m|=5.944 μB
SCF iter  31: F=-79459.997342 eV  dr2=1.03e-5  M=5.000 μB ∫|m|=5.928 μB
SCF converged after 31 iterations
Magnetization: 5.0000 μB (144.0000 up, 139.0000 down)
Absolute magnetization: 5.9046 μB (∫|ρ↑−ρ↓|, with the PAW one-centre terms)
E sigma→0 (E₀):  -79459.997300 eV

Our DFT code, spin-polarised r²SCAN+U with U in eV of Pr 6.06, polymorph S136, seeded moments: free atoms (some lines and columns)
Crystal: 35 atoms, lattice volume = 480.012 Å³
Starting moments: Σ|m| = 3 μB on 3 of 35 sites
SCF iter   1: F=-78478.332654 eV  dr2=1.06e3  M=14.986 μB ∫|m|=16.302 μB
SCF iter   2: F=-79198.605881 eV  dr2=3.28e2  M=5.000 μB ∫|m|=5.965 μB
SCF iter  30: F=-79457.097224 eV  dr2=9.08e-5  M=5.000 μB ∫|m|=7.026 μB
SCF iter  59: F=-79457.214832 eV  dr2=1.07e-6  M=5.000 μB ∫|m|=6.975 μB
SCF converged after 59 iterations
Magnetization: 5.0000 μB (144.0000 up, 139.0000 down)
Absolute magnetization: 6.9479 μB (∫|ρ↑−ρ↓|, with the PAW one-centre terms)
E sigma→0 (E₀):  -79457.214731 eV

Our DFT code, spin-polarised r²SCAN+U with U in eV of Pr 6.06, polymorph S136, seeded moments: nominal charges (some lines and columns)
Crystal: 35 atoms, lattice volume = 480.012 Å³
Starting moments: Σ|m| = 2.85 μB on 3 of 35 sites
SCF iter   1: dr2=6.41e2  M=8.337 μB ∫|m|=8.744 μB
SCF iter   2: dr2=2.71e2  M=5.104 μB ∫|m|=5.960 μB
SCF iter  24: F=-79457.128630 eV  dr2=5.49e-4  M=5.000 μB ∫|m|=6.980 μB
SCF iter  46: F=-79457.215282 eV  dr2=9.60e-7  M=5.000 μB ∫|m|=6.975 μB
SCF converged after 46 iterations
Magnetization: 5.0000 μB (144.0000 up, 139.0000 down)
Absolute magnetization: 6.9479 μB (∫|ρ↑−ρ↓|, with the PAW one-centre terms)
E sigma→0 (E₀):  -79457.215169 eV

Our DFT code, spin-polarised r²SCAN+U with U in eV of Pr 6.06, polymorph S136, seeded moments: last state (some lines and columns)
Crystal: 35 atoms, lattice volume = 480.012 Å³
Starting moments: Σ|m| = 5.66 μB on 4 of 35 sites
SCF iter   1: dr2=6.13e2  M=11.072 μB ∫|m|=11.732 μB
SCF iter   2: dr2=1.47e2  M=5.000 μB ∫|m|=5.553 μB
SCF iter  14: F=-79456.091416 eV  dr2=1.49e0  M=5.000 μB ∫|m|=7.234 μB
SCF iter  26: F=-79457.213561 eV  dr2=1.94e-5  M=5.000 μB ∫|m|=6.970 μB
SCF converged after 26 iterations
Magnetization: 5.0000 μB (144.0000 up, 139.0000 down)
Absolute magnetization: 6.9434 μB (∫|ρ↑−ρ↓|, with the PAW one-centre terms)
E sigma→0 (E₀):  -79457.213453 eV

Our DFT code, spin-polarised r²SCAN+U with U in eV of Pr 4.17, polymorph S60, seeded moments: free atoms (some lines and columns)
Crystal: 35 atoms, lattice volume = 498.301 Å³
Starting moments: Σ|m| = 3 μB on 3 of 35 sites
SCF iter   1: F=-74689.372832 eV  dr2=4.85e3  M=7.382 μB ∫|m|=7.691 μB
SCF iter   2: F=-78930.211742 eV  dr2=7.04e2  M=0.226 μB ∫|m|=0.509 μB
SCF iter  42: F=-79458.204937 eV  dr2=6.54e-4  M=5.000 μB ∫|m|=6.037 μB
SCF iter  83: F=-79458.273008 eV  dr2=3.16e-6  M=5.000 μB ∫|m|=6.124 μB
SCF converged after 83 iterations
Magnetization: 5.0000 μB (144.0000 up, 139.0000 down)
Absolute magnetization: 6.0977 μB (∫|ρ↑−ρ↓|, with the PAW one-centre terms)
E sigma→0 (E₀):  -79458.273008 eV

Our DFT code, spin-polarised r²SCAN+U with U in eV of Pr 4.17, polymorph S60, seeded moments: nominal charges (some lines and columns)
Crystal: 35 atoms, lattice volume = 498.301 Å³
Starting moments: Σ|m| = 2.85 μB on 3 of 35 sites
SCF iter   1: dr2=4.26e3  M=2.653 μB ∫|m|=2.904 μB
SCF iter   2: dr2=5.35e2  M=5.000 μB ∫|m|=5.178 μB
SCF iter  20: F=-79458.210835 eV  dr2=5.70e-5  M=5.000 μB ∫|m|=5.944 μB
SCF iter  39: F=-79458.289561 eV  dr2=1.10e-7  M=5.000 μB ∫|m|=6.175 μB
SCF converged after 39 iterations
Magnetization: 5.0000 μB (144.0000 up, 139.0000 down)
Absolute magnetization: 6.1495 μB (∫|ρ↑−ρ↓|, with the PAW one-centre terms)
E sigma→0 (E₀):  -79458.289561 eV

Our DFT code, spin-polarised r²SCAN+U with U in eV of Pr 4.17, polymorph S60, seeded moments: last state (some lines and columns)
Crystal: 35 atoms, lattice volume = 498.301 Å³
Starting moments: Σ|m| = 6.05 μB on 6 of 35 sites
SCF iter   1: dr2=3.63e3  M=6.574 μB ∫|m|=7.203 μB
SCF iter   2: dr2=4.51e2  M=2.358 μB ∫|m|=2.869 μB
SCF iter  17: F=-79458.165359 eV  dr2=2.27e-1  M=5.000 μB ∫|m|=6.207 μB
SCF iter  32: F=-79458.287872 eV  dr2=4.67e-6  M=5.000 μB ∫|m|=6.184 μB
SCF converged after 32 iterations
Magnetization: 5.0000 μB (144.0000 up, 139.0000 down)
Absolute magnetization: 6.1586 μB (∫|ρ↑−ρ↓|, with the PAW one-centre terms)
E sigma→0 (E₀):  -79458.287872 eV
